# Optical properties: Cs2KZn6H12Au3N6O30, polymorph S22

The nominal charges in Cs2KZn6H12Au3N6O30 are Cs +1, K +1, Zn +2, H +1, Au +1, N +5 and O -2.

Optical properties of Cs2KZn6H12Au3N6O30 in polymorph S22
Structure: S22 (P1), 60 atoms
Method: independent electrons in r²SCAN+rVV10, shifted by 1.03 eV to HSE06's gap
Left out: excitons, local fields (not in the ±; a field response has them), transitions that need a phonon, spin–orbit coupling in the spectrum, bands over 24 eV up


VASP, static dielectric tensor before the shift
     E(ev)        X           Y           Z          XY          YZ          ZX
    0.000000    3.090477    3.160738    2.924268    0.062497   -0.179597   -0.005702

VASP, HSE06's levels at the band edges (eV)
 k-point     7 :       0.0000    0.5000    0.5000
  band No.  band energies     occupation
    188       0.4886      2.00000
    189       1.4608      2.00000
    190       4.7023      0.00000
    191       4.8957      0.00000
 k-point     2 :       0.5000    0.0000    0.0000
  band No.  band energies     occupation
    188       0.5796      2.00000
    189       1.3305      2.00000
    190       4.6575      0.00000
    191       4.9065      0.00000

Direct transitions in r²SCAN+rVV10, with oscillator strengths f along x, y, z
lowest: 2.195 eV at (0.25, 0.333, 0.5), (Au d 58% and O p 29%) → (O p 51% and N p 43%), f = 0.0023, 0.0044, 0.0019
lowest with f ≥ 0.05: 3.172 eV at (0, 0.333, 0.5), (Au d 58% and O p 29%) → (O p 44%, N p 24% and Au d 12%), f = 0.0008, 0.0623, 0.0054

First and highest prominent peaks of the mean ε₂ below 13 eV
6.70 eV: 5.96, O p → O p 33% and O p → N p 26%

Highest prominent peak of the loss function below 25 eV
7.2 eV: 0.36
at the end of that range it is higher, 1.35, so that peak isn't the main loss
the last 2 eV aren't reliable (no local fields, and the bands are running out)

Colour of daylight after 10 µm (CIELAB)
after the shift: L* 100, a* 0, b* 0
with no shift: L* 79, a* 43, b* 19

Values (± is the change between k-meshes, and at least the last digit; the spectrum's two meshes share their count along a₃)
Gap in r²SCAN+rVV10 (eV): 2.17
Gap in HSE06 (eV): 3.20 ± 0.01
Least direct gap after the shift (eV): 3.22 ± 0.01
Gap in HSE06 with r²SCAN's spin–orbit change (eV): 3.12 ± 0.01
Mean electronic permittivity after the shift: 2.84 ± 0.01
Most that the missing bands could add to it, by the sum rule: 0.63
Mean permittivity with no shift: 3.06
Mean index at 589 nm: 1.718 ± 0.002
Birefringence at 589 nm without local fields: 0.125 ± 0.001
Abbe number: 27 ± 1
Energy at which absorption first reaches 1 per µm (eV): 3.44 ± 0.01
Absorption 0.5 eV above the least direct gap (1/µm): 0.0 ± 0.1
Exciton's radius in the hydrogen model (Å): 0.4 (under the model's least radius, 8; binding: no value)
Ideal solar efficiency of a 500 nm film (%): 0.9 ± 0.1
Solar limit of a perfect absorber with the same gap (%): 2.8 ± 0.1



Wall time and hardware
Rough PBE steps, only to start the orbitals (for the spectrum), in VASP at 600 eV, 60 atoms of S22 (P1), 10 k-points, 244 bands: 805 s on 16 CPU cores (AMD EPYC)
r²SCAN+rVV10, self-consistent (for the spectrum), in VASP at 600 eV, 60 atoms of S22 (P1), 10 k-points, 244 bands: 1101 s on 16 CPU cores (AMD EPYC)
r²SCAN+rVV10, dielectric function at the held density (for the spectrum), in VASP at 600 eV, 60 atoms of S22 (P1), 8 k-points, 416 bands: 1068 s on 16 CPU cores (AMD EPYC)
r²SCAN+rVV10, dielectric function at the held density (for the spectrum), in VASP at 600 eV, 60 atoms of S22 (P1), 14 k-points, 416 bands: 2364 s on 16 CPU cores (AMD EPYC)
r²SCAN+rVV10, dipoles at single k-points at the held density (for the spectrum), in VASP at 600 eV, 60 atoms of S22 (P1), 4 k-points, 256 bands: 803 s on 16 CPU cores (AMD EPYC)
Rough PBE steps, only to start the orbitals (for HSE06's gap), in VASP at 500 eV, 60 atoms of S22 (P1), 8 k-points, 243 bands: 310 s on 16 CPU cores (AMD EPYC)
r²SCAN, self-consistent (for HSE06's gap), in VASP at 500 eV, 60 atoms of S22 (P1), 8 k-points, 243 bands: 358 s on 16 CPU cores (AMD EPYC)
r²SCAN, continued with the band edges' points (for HSE06's gap), in VASP at 500 eV, 60 atoms of S22 (P1), 10 k-points, 244 bands: 465 s on 16 CPU cores (AMD EPYC)
HSE06, self-consistent from converged r²SCAN orbitals (for HSE06's gap), in VASP at 500 eV, 60 atoms of S22 (P1), 10 k-points, 208 bands: 7584 s on 16 CPU cores (AMD EPYC)
Rough PBE steps, only to start the orbitals (for the error bar of HSE06's gap), in VASP at 500 eV, 60 atoms of S22 (P1), 4 k-points, 243 bands: 176 s on 16 CPU cores (AMD EPYC)
r²SCAN, self-consistent (for the error bar of HSE06's gap), in VASP at 500 eV, 60 atoms of S22 (P1), 4 k-points, 243 bands: 204 s on 16 CPU cores (AMD EPYC)
r²SCAN, continued with the band edges' points (for the error bar of HSE06's gap), in VASP at 500 eV, 60 atoms of S22 (P1), 6 k-points, 244 bands: 320 s on 16 CPU cores (AMD EPYC)
HSE06, self-consistent from converged r²SCAN orbitals (for the error bar of HSE06's gap), in VASP at 500 eV, 60 atoms of S22 (P1), 6 k-points, 208 bands: 2680 s on 16 CPU cores (AMD EPYC)
Rough PBE steps, only to start the orbitals (for the spin–orbit change), in VASP at 500 eV, 60 atoms of S22 (P1), 4 k-points, 243 bands: 157 s on 16 CPU cores (AMD EPYC)
r²SCAN, self-consistent (for the spin–orbit change), in VASP at 500 eV, 60 atoms of S22 (P1), 4 k-points, 243 bands: 177 s on 16 CPU cores (AMD EPYC)
r²SCAN, continued with the band edges' points (for the spin–orbit change), in VASP at 500 eV, 60 atoms of S22 (P1), 6 k-points, 244 bands: 303 s on 16 CPU cores (AMD EPYC)
Rough PBE steps, only to start the orbitals of spinors (for the spin–orbit change), in VASP at 500 eV, 60 atoms of S22 (P1), 4 k-points, 488 bands: 762 s on 16 CPU cores (AMD EPYC)
r²SCAN with spin–orbit coupling, self-consistent (for the spin–orbit change), in VASP at 500 eV, 60 atoms of S22 (P1), 4 k-points, 488 bands: 1049 s on 16 CPU cores (AMD EPYC)
r²SCAN with spin–orbit coupling, continued with the band edges' points (for the spin–orbit change), in VASP at 500 eV, 60 atoms of S22 (P1), 6 k-points, 488 bands: 1286 s on 16 CPU cores (AMD EPYC)

Further known sources of error: the limited number of empty bands.
